# Optical properties: Ta5Sb4As5Se8N18, polymorph S6

The nominal charges in Ta5Sb4As5Se8N18 are Ta +5, Sb +5, As +5, Se -2 and N -3.

Optical properties of Ta5Sb4As5Se8N18 in polymorph S6
Structure: S6 (P1), 40 atoms
Method: independent electrons in r²SCAN+rVV10, with an assumed damping of 0.1 eV
Left out: excitons, local fields (not in the ±; a field response has them), transitions that need a phonon, spin–orbit coupling in the spectrum, bands over 23 eV up, off-diagonal parts between bands
Not reliable: VASP's plasma energy along an axis with only two k-points, where symmetry can cancel the velocity, and so the anisotropy and the infrared along it
Not in the ±: the smearing and the few k-points, which can lower or raise VASP's plasma energy, in other structures often by over 10%
Not converged with the k-mesh: the plasma energy, and so the infrared


VASP, squared plasma energy along x, y, z (eV²; no gap; filling smeared by 0.2 eV; no spin)
6×2×2: 1.454, 0.046, 0.000
7×2×2: 4.925, 0.033, 0.000
7×3×2: 4.986, 0.101, 0.000
mean: 3.788, 0.060, 0.000
no free electrons' plasma edge (ε₁ is already positive at 0.1 eV) along: y, z

First and highest prominent peaks of the mean ε₂ between bands from 0.3 to 10 eV
3.94 eV: 9.55

Colour of reflected daylight (CIELAB)
L* 63, a* -1, b* -2

Values (of the mean spectrum of three close k-meshes; ± is their scatter, and at least the last digit; the count along a₃ wasn't varied)
Plasma energy of the free electrons, as a root mean square (eV): 1.13 ± 0.34
Greatest principal plasma energy (eV): 1.95 ± 0.59
Plasma edge along x, where ε₁ first rises through zero (eV): 0.61 ± 0.23
Reflectance at 193 nm (%): 33.1 ± 0.1
Reflectance at 450 nm (%): 33.6 ± 0.2
Reflectance at 589 nm (%): 31.6 ± 0.5
Reflectance at 1550 nm (%): 26.4 ± 0.4



Wall time and hardware
Rough PBE steps, only to start the orbitals (for the spectrum), in VASP at 600 eV, 40 atoms of S6 (P1), 28 k-points, 208 bands: 697 s on 16 CPU cores (AMD EPYC)
r²SCAN+rVV10, self-consistent (for the spectrum), in VASP at 600 eV, 40 atoms of S6 (P1), 28 k-points, 208 bands: 1912 s on 16 CPU cores (AMD EPYC)
r²SCAN+rVV10, dielectric function at the held density (for the spectrum; 2 runs of its k-mesh series together), in VASP at 600 eV, 40 atoms of S6 (P1), 16 k-points, 432 bands: 1624 s on 16 CPU cores (AMD EPYC)
r²SCAN+rVV10, dielectric function at the held density (for the spectrum), in VASP at 600 eV, 40 atoms of S6 (P1), 22 k-points, 432 bands: 1056 s on 16 CPU cores (AMD EPYC)

Further known sources of error: the limited number of empty bands.
